# Local structure and the atoms' vibrations: Cs6KTlZn6Au4Cl24, polymorph S15

The nominal charges in Cs6KTlZn6Au4Cl24 are Cs +1, K +1, Tl +1, Zn +2, Au +1 and Cl -1.

Local structure and the atoms' vibrations of polymorph S15: near contacts, from the learned potential's harmonic phonons
| Pair | Contacts in the primitive cell | Mean length (Å) | Static variance (Å²) | Thermal σ² at 20 K (Å²) | At 300 K | Range of lengths (Å) | Range of σ² at 300 K |
| --- | --- | --- | --- | --- | --- | --- | --- |
| K–Cl | 7 | 3.291 | 0.0207 | 0.0103 | 0.0614 | 3.113 to 3.530 | 0.0247 to 0.1412 |
| Zn–Cl | 24 | 2.274 | 0.0021 | 0.0026 | 0.0047 | 2.193 to 2.387 | 0.0032 to 0.0080 |
| Cs–Cl | 56 | 3.592 | 0.0274 | 0.0068 | 0.0427 | 3.361 to 4.110 | 0.0200 to 0.0865 |
| Au–Cl | 8 | 2.294 | 0.0000 | 0.0018 | 0.0029 | 2.284 to 2.301 | 0.0028 to 0.0031 |
| Tl–Cl | 8 | 3.408 | 0.0749 | 0.0089 | 0.0720 | 3.048 to 3.816 | 0.0247 to 0.1422 |
| Cs–Zn from 3.89 Å | 4 | 3.914 | 0.0004 | 0.0046 | 0.0287 | 3.888 to 3.934 | 0.0245 to 0.0345 |
| Cs–Zn from 4.19 Å | 12 | 4.378 | 0.0111 | 0.0052 | 0.0362 | 4.187 to 4.524 | 0.0304 to 0.0431 |
| Cs–Au from 4.17 Å | 4 | 4.237 | 0.0020 | 0.0059 | 0.0574 | 4.167 to 4.279 | 0.0463 to 0.0677 |
| Cs–Au from 4.66 Å | 4 | 4.723 | 0.0030 | 0.0062 | 0.0627 | 4.662 to 4.811 | 0.0566 to 0.0687 |
| Cs–Au from 5.15 Å | 6 | 5.329 | 0.0103 | 0.0068 | 0.0701 | 5.153 to 5.437 | 0.0552 to 0.0947 |

The atoms' vibrations in S15, where β is the reduced partition function ratio for a nominal isotope one unit heavier than the element's mean mass
| Element | Kinetic energy at 300 K (meV) | Mean force constant (N/m) | 1000 ln β per mass unit at 300 K | At 600 K |
| --- | --- | --- | --- | --- |
| Cl | 41.46 | 78 | 2.85 | 0.73 |
| K | 39.47 | 22 | 0.67 | 0.17 |
| Zn | 41.35 | 137 | 1.50 | 0.38 |
| Cs | 39.03 | 27 | 0.07 | 0.02 |
| Au | 39.57 | 128 | 0.15 | 0.04 |
| Tl | 38.92 | 24 | 0.03 | 0.01 |

Limits and warnings
The motion is harmonic, so the peaks are symmetric. These values have no error bar of their own. In a shaken cell the potential's harmonic forces are 1.04 times r²SCAN+rVV10's, and σ² goes as the inverse square root of that ratio when cold and as its inverse when hot.
In S15 41% of the rms force at 300 K isn't harmonic, so its values at that temperature and above are rough.
No separate long-range electric term is added to the phonons, so the splitting of longitudinal from transverse optical modes is missing at Γ and rough near it.
The Cs–Cl shell has no clear end, as the next distance after 4.110 Å is 4.385 Å.
The Tl–Cl shell has no clear end, as the next distance after 3.816 Å is 4.080 Å.

Wall time and hardware
The phonons, the pair distributions and the neutron spectra together, in the learned potential, for S15 (42 atoms in the cell): 21 s on one H100 and 20 CPU cores, both shared with up to five other calculations.
